# Thermal expansion and heat capacity: Ra2HoIn2I13, polymorph S6

The nominal charges in Ra2HoIn2I13 are Ra +2, Ho +3, In +3 and I -1.

The potential here is PET-MAD (pet-mad-s v1.6.0), an open one that learned r²SCAN and covers these elements. It has no spin–orbit coupling, and no bar covers that. Ra is given a mass of 226.03, and the heat and damage of radioactive decay are left out.

## Polymorph S6

The structure (P1, 54 atoms) was taken from DFT and relaxed again in PET-MAD, since phonons need a structure at rest in the forces that are used. Its volume went from 47.194 to 49.514 Å³ per atom, a change of 4.9%, and the furthest that an atom moved within the cell was 0.902 Å. The conventional cell is then a = 11.699, b = 11.680 and c = 20.199 Å, with α = 89.9°, β = 92.0° and γ = 104.2°.

The force constants come from moving each of the 54 atoms of the primitive cell by ±0.02 Å along three axes, in a supercell of 162 atoms whose shortest repeat is 18.5 Å. On a mesh of 8×8×4 wave vectors, which avoids Γ, the frequencies reach 6.37 THz and average 2.08 THz. The lowest is 0.06 THz, so none is imaginary.

The harmonic modes give the following.

| T (K) | Heat capacity at a fixed cell (J/(K mol of atoms)) | Vibrational entropy (J/(K mol of atoms)) |
| --- | --- | --- |
| 50 | 18.03 | 18.35 |
| 100 | 22.37 | 32.51 |
| 150 | 23.67 | 41.87 |
| 200 | 24.19 | 48.76 |
| 250 | 24.45 | 54.19 |
| 300 | 24.59 | 58.66 |
| 350 | 24.68 | 62.46 |
| 400 | 24.74 | 65.76 |
| 450 | 24.78 | 68.67 |
| 500 | 24.81 | 71.29 |
| 600 | 24.85 | 75.81 |
| 700 | 24.87 | 79.64 |
| 800 | 24.89 | 82.97 |
| 900 | 24.90 | 85.90 |
| 1000 | 24.90 | 88.52 |

As a test, six supercells were drawn from the harmonic phonons' own distribution of displacements, with zero-point motion. This is the rms force that the harmonic constants miss in them, as a share of the whole, at the first of 100, 300 and 600 K where it passes 40%. A large share need not shift an element's mean frequency much.

| T (K) | All atoms of S6 | In | I | Ho | Ra |
| --- | --- | --- | --- | --- | --- |
| 300 | 39% | 34% | 40% | 30% | 47% |
| 600 | 56% | 49% | 57% | 42% | 70% |

Polymorph S6's thermal expansion couldn't be calculated. To first order, warming to 300 K would strain it by 1.0% in the mean and 3.5% along one direction, and that theory is used only up to 1.7% and 3%. On the 8×8×4 mesh that gives the expansion, which can miss softer modes between its points, its lowest interpolated branch reaches 0.06 THz, and so soft a branch can make the strains from warming far too large. For these phonons DFT's structure of S6 was relaxed afresh in PET-MAD, which changed it by 4.9% in volume and up to 0.90 Å in an atom's place. The phonons are those of the result, which can differ from the search's structure too. In S6 56% of the rms force at 600 K isn't harmonic, so its values at that temperature and above are rough. For Ra in S6 47% of the rms force isn't harmonic at 300 K, so that element's motion is rough from there. No separate long-range electric term is added to the phonons, so the splitting of longitudinal from transverse optical modes is missing at Γ and rough near it. Values above room temperature assume that the phase survives.
